# A shear to the peak of the stress for Li: Li20Zr2Ti

Its self-consistent runs, the preliminary ones and those for corrections included. Energies and band edges depend on the cutoff and k-points, and different programs and functionals share no zero
| Program | Functional | Cutoff (eV) | Cell | Å³/atom | k-points | Energy (eV) | Pressure (GPa) | Largest force (eV/Å) |
| --- | --- | --- | --- | --- | --- | --- | --- | --- |
| Our DFT code | r2scan+rvv10 | 500 | Li3 | 20.936 | 80 | −615.13231 | 0.000 | 0.0000 |
| Our DFT code | r2scan+rvv10 | 500 | Li3 | 20.943 | 385 | −615.13537 | −0.002 | 0.0010 |
| Our DFT code | r2scan+rvv10 | 500 | Li3 | 20.943 | 1024 | −615.13429 | −0.005 | 0.0013 |
| Our DFT code | r2scan+rvv10 | 500 | Li3 | 21.152 | 1024 | −615.13352 | −0.131 | 0.0000 |
| Our DFT code | r2scan+rvv10 | 500 | Li3 | 21.152 | 1024 | −615.13351 | −0.131 | 0.0002 |
| Our DFT code | r2scan+rvv10 | 500 | Li3 | 21.152 | 1024 | −615.13462 | −0.134 | 0.0013 |
| Our DFT code | r2scan+rvv10 | 500 | Li3 | 20.916 | 1024 | −615.13501 | 0.008 | 0.0023 |
| Our DFT code | r2scan+rvv10 | 500 | Li3 | 20.930 | 1024 | −615.13500 | −0.000 | 0.0021 |
| Our DFT code | r2scan+rvv10 | 500 | Li3 | 20.932 | 1024 | −615.13502 | −0.001 | 0.0013 |
| Our DFT code | r2scan+rvv10 | 500 | Li3 | 20.929 | 1024 | −615.13503 | 0.000 | 0.0013 |
| Our DFT code | r2scan+rvv10 | 500 | Li3 | 20.871 | 1024 | −615.12787 | 0.034 | 0.0008 |
| Our DFT code | r2scan+rvv10 | 500 | Li3 | 20.945 | 1024 | −615.13303 | −0.009 | 0.0014 |
| Our DFT code | r2scan+rvv10 | 500 | Li3 | 20.932 | 1024 | −615.13326 | −0.002 | 0.0009 |
| Our DFT code | r2scan+rvv10 | 500 | Li3 | 20.928 | 1024 | −615.13328 | 0.000 | 0.0008 |
| Our DFT code | r2scan+rvv10 | 500 | Li3 | 20.926 | 1024 | −615.12622 | 0.001 | 0.0004 |
| Our DFT code | r2scan+rvv10 | 500 | Li3 | 20.927 | 1024 | −615.12660 | −0.000 | 0.0000 |
| Our DFT code | r2scan+rvv10 | 500 | Li3 | 20.922 | 1024 | −615.12698 | 0.003 | 0.0000 |
| Our DFT code | r2scan+rvv10 | 500 | Li3 | 20.889 | 1024 | −615.13153 | 0.029 | 0.0000 |
| Our DFT code | r2scan+rvv10 | 500 | Li3 | 20.922 | 1024 | −615.13243 | 0.010 | 0.0000 |
| Our DFT code | r2scan+rvv10 | 500 | Li3 | 20.937 | 1024 | −615.13256 | 0.002 | 0.0000 |
| Our DFT code | r2scan+rvv10 | 500 | Li3 | 20.948 | 1024 | −615.13245 | −0.006 | 0.0001 |
| Our DFT code | r2scan+rvv10 | 500 | Li3 | 20.940 | 1024 | −615.13256 | −0.000 | 0.0000 |
